# Phonons of S3 in DFT: Mg3Ga2B4O12

Calculated with VASP (r²SCAN+rVV10) and phonopy.

## The displacements

| Run | Atom | Displacement (Å) | Energy above the undisplaced cell (meV) | Restoring force over displacement (eV/Å²) | Electronic steps |
| --- | --- | --- | --- | --- | --- |
| 1 | B 1 | 0.0100 −0.0173 0.0000 | 10.64 | 54.806 | 16 |
| 2 | B 1 | −0.0200 0.0000 0.0000 | 9.81 | 49.938 | 17 |
| 3 | B 1 | −0.0000 −0.0001 −0.0200 | 3.26 | 16.346 | 14 |
| 4 | B 3 | 0.0100 −0.0173 0.0000 | 8.79 | 44.014 | 15 |
| 5 | B 3 | −0.0200 0.0000 0.0000 | 9.68 | 48.311 | 15 |
| 6 | B 3 | −0.0000 −0.0001 −0.0200 | 3.42 | 17.075 | 14 |
| 7 | B 5 | 0.0100 −0.0173 0.0000 | 9.62 | 47.219 | 16 |
| 8 | B 5 | −0.0200 0.0000 0.0000 | 8.75 | 43.205 | 16 |
| 9 | B 5 | −0.0000 −0.0001 −0.0200 | 3.52 | 17.864 | 14 |
| 10 | B 13 | 0.0100 −0.0173 0.0000 | 8.60 | 42.751 | 16 |
| 11 | B 13 | −0.0200 0.0000 0.0000 | 9.52 | 47.378 | 12 |
| 12 | B 13 | −0.0000 −0.0001 −0.0200 | 3.59 | 18.160 | 12 |
| 13 | O 17 | 0.0100 −0.0173 0.0000 | 4.26 | 22.694 | 12 |
| 14 | O 17 | −0.0200 0.0000 0.0000 | 4.37 | 21.605 | 16 |
| 15 | O 17 | −0.0000 −0.0001 −0.0200 | 1.89 | 9.836 | 16 |
| 16 | O 19 | 0.0100 −0.0173 0.0000 | 8.53 | 42.842 | 14 |
| 17 | O 19 | −0.0200 0.0000 0.0000 | 4.05 | 20.396 | 15 |
| 18 | O 19 | −0.0000 −0.0001 −0.0200 | 2.16 | 9.802 | 15 |
| 19 | O 21 | 0.0100 −0.0173 0.0000 | 6.43 | 35.215 | 16 |
| 20 | O 21 | −0.0200 0.0000 0.0000 | 4.45 | 21.486 | 15 |
| 21 | O 21 | −0.0000 −0.0001 −0.0200 | 2.02 | 10.079 | 13 |
| 22 | O 23 | 0.0100 −0.0173 0.0000 | 4.89 | 22.860 | 15 |
| 23 | O 23 | −0.0200 0.0000 0.0000 | 6.62 | 34.216 | 15 |
| 24 | O 23 | −0.0000 −0.0001 −0.0200 | 2.00 | 10.214 | 14 |
| 25 | O 25 | 0.0100 −0.0173 0.0000 | 4.22 | 21.039 | 14 |
| 26 | O 25 | −0.0200 0.0000 0.0000 | 8.84 | 43.890 | 16 |
| 27 | O 25 | −0.0000 −0.0001 −0.0200 | 2.35 | 10.258 | 14 |
| 28 | O 27 | 0.0100 −0.0173 0.0000 | 3.93 | 19.608 | 12 |
| 29 | O 27 | −0.0200 0.0000 0.0000 | 4.14 | 22.180 | 14 |
| 30 | O 27 | −0.0000 −0.0001 −0.0200 | 2.15 | 10.347 | 17 |
| 31 | O 37 | 0.0100 −0.0173 0.0000 | 4.65 | 22.376 | 15 |
| 32 | O 37 | −0.0200 0.0000 0.0000 | 4.90 | 21.966 | 17 |
| 33 | O 37 | −0.0000 −0.0001 −0.0200 | 1.96 | 10.438 | 14 |
| 34 | O 43 | 0.0100 −0.0173 0.0000 | 7.59 | 36.642 | 17 |
| 35 | O 43 | −0.0200 0.0000 0.0000 | 3.85 | 19.192 | 16 |
| 36 | O 43 | −0.0000 −0.0001 −0.0200 | 2.19 | 10.682 | 15 |
| 37 | O 45 | 0.0100 −0.0173 0.0000 | 8.31 | 41.548 | 15 |
| 38 | O 45 | −0.0200 0.0000 0.0000 | 5.04 | 23.287 | 18 |
| 39 | O 45 | −0.0000 −0.0001 −0.0200 | 1.94 | 10.276 | 14 |
| 40 | O 47 | 0.0100 −0.0173 0.0000 | 4.96 | 23.887 | 15 |
| 41 | O 47 | −0.0200 0.0000 0.0000 | 7.64 | 38.305 | 14 |
| 42 | O 47 | −0.0000 −0.0001 −0.0200 | 2.01 | 10.374 | 15 |
| 43 | O 49 | 0.0100 −0.0173 0.0000 | 4.08 | 22.680 | 15 |
| 44 | O 49 | −0.0200 0.0000 0.0000 | 8.77 | 40.695 | 17 |
| 45 | O 49 | −0.0000 −0.0001 −0.0200 | 1.84 | 10.304 | 14 |
| 46 | O 51 | 0.0100 −0.0173 0.0000 | 4.05 | 20.047 | 14 |
| 47 | O 51 | −0.0200 0.0000 0.0000 | 4.69 | 24.202 | 12 |
| 48 | O 51 | −0.0000 −0.0001 −0.0200 | 2.13 | 10.019 | 14 |
| 49 | Mg 65 | 0.0100 −0.0173 0.0000 | 2.77 | 13.782 | 15 |
| 50 | Mg 65 | −0.0200 0.0000 0.0000 | 2.78 | 13.792 | 16 |
| 51 | Mg 65 | −0.0000 −0.0001 −0.0200 | 1.87 | 9.495 | 16 |
| 52 | Mg 67 | 0.0100 −0.0173 0.0000 | 2.16 | 10.589 | 12 |
| 53 | Mg 67 | −0.0200 0.0000 0.0000 | 2.08 | 10.405 | 15 |
| 54 | Mg 67 | −0.0000 −0.0001 −0.0200 | 2.52 | 11.887 | 13 |
| 55 | Mg 69 | 0.0100 −0.0173 0.0000 | 2.95 | 14.845 | 13 |
| 56 | Mg 69 | −0.0200 0.0000 0.0000 | 2.90 | 14.514 | 15 |
| 57 | Mg 69 | −0.0000 −0.0001 −0.0200 | 1.92 | 8.795 | 13 |
| 58 | Ga 77 | 0.0100 −0.0173 0.0000 | 3.30 | 18.026 | 15 |
| 59 | Ga 77 | −0.0200 0.0000 0.0000 | 3.66 | 15.028 | 16 |
| 60 | Ga 77 | −0.0000 −0.0001 −0.0200 | 2.85 | 14.700 | 14 |
| 61 | Ga 79 | 0.0100 −0.0173 0.0000 | 2.76 | 14.459 | 15 |
| 62 | Ga 79 | −0.0200 0.0000 0.0000 | 2.92 | 15.328 | 16 |
| 63 | Ga 79 | −0.0000 −0.0001 −0.0200 | 3.60 | 16.740 | 14 |
| 64 | Ga 83 | 0.0100 −0.0173 0.0000 | 3.39 | 17.709 | 16 |
| 65 | Ga 83 | −0.0200 0.0000 0.0000 | 3.23 | 16.907 | 14 |
| 66 | Ga 83 | −0.0000 −0.0001 −0.0200 | 3.52 | 16.342 | 14 |
| 67 | B 1 | −0.0100 0.0173 −0.0000 | 10.47 | 50.873 | 16 |
| 68 | B 1 | 0.0200 −0.0000 −0.0000 | 9.46 | 46.475 | 15 |
| 69 | B 1 | 0.0000 0.0001 0.0200 | 3.28 | 16.375 | 14 |
| 70 | B 3 | −0.0100 0.0173 −0.0000 | 9.45 | 47.277 | 15 |
| 71 | B 3 | 0.0200 −0.0000 −0.0000 | 10.37 | 52.038 | 16 |
| 72 | B 3 | 0.0000 0.0001 0.0200 | 3.40 | 17.055 | 13 |
| 73 | B 5 | −0.0100 0.0173 −0.0000 | 9.94 | 50.730 | 15 |
| 74 | B 5 | 0.0200 −0.0000 −0.0000 | 9.14 | 46.285 | 14 |
| 75 | B 5 | 0.0000 0.0001 0.0200 | 3.61 | 17.834 | 17 |
| 76 | B 13 | −0.0100 0.0173 −0.0000 | 9.07 | 45.671 | 15 |
| 77 | B 13 | 0.0200 −0.0000 −0.0000 | 10.11 | 50.786 | 16 |
| 78 | B 13 | 0.0000 0.0001 0.0200 | 3.68 | 18.121 | 14 |
| 79 | O 17 | −0.0100 0.0173 −0.0000 | 4.80 | 22.612 | 16 |
| 80 | O 17 | 0.0200 −0.0000 −0.0000 | 4.23 | 21.432 | 15 |
| 81 | O 17 | 0.0000 0.0001 0.0200 | 2.05 | 9.895 | 15 |
| 82 | O 19 | −0.0100 0.0173 −0.0000 | 7.77 | 38.758 | 16 |
| 83 | O 19 | 0.0200 −0.0000 −0.0000 | 4.01 | 19.937 | 16 |
| 84 | O 19 | 0.0000 0.0001 0.0200 | 1.79 | 9.916 | 16 |
| 85 | O 21 | −0.0100 0.0173 −0.0000 | 8.34 | 38.724 | 15 |
| 86 | O 21 | 0.0200 −0.0000 −0.0000 | 4.11 | 21.428 | 13 |
| 87 | O 21 | 0.0000 0.0001 0.0200 | 2.04 | 10.135 | 14 |
| 88 | O 23 | −0.0100 0.0173 −0.0000 | 4.21 | 22.626 | 15 |
| 89 | O 23 | 0.0200 −0.0000 −0.0000 | 7.72 | 37.668 | 13 |
| 90 | O 23 | 0.0000 0.0001 0.0200 | 2.08 | 10.158 | 16 |
| 91 | O 25 | −0.0100 0.0173 −0.0000 | 4.15 | 20.842 | 15 |
| 92 | O 25 | 0.0200 −0.0000 −0.0000 | 7.87 | 39.673 | 14 |
| 93 | O 25 | 0.0000 0.0001 0.0200 | 1.81 | 10.399 | 16 |
| 94 | O 27 | −0.0100 0.0173 −0.0000 | 3.86 | 19.265 | 16 |
| 95 | O 27 | 0.0200 −0.0000 −0.0000 | 4.76 | 22.368 | 16 |
| 96 | O 27 | 0.0000 0.0001 0.0200 | 2.00 | 10.381 | 15 |
| 97 | O 37 | −0.0100 0.0173 −0.0000 | 4.28 | 22.317 | 15 |
| 98 | O 37 | 0.0200 −0.0000 −0.0000 | 3.95 | 22.324 | 17 |
| 99 | O 37 | 0.0000 0.0001 0.0200 | 2.24 | 10.429 | 14 |
| 100 | O 43 | −0.0100 0.0173 −0.0000 | 6.38 | 33.334 | 15 |
| 101 | O 43 | 0.0200 −0.0000 −0.0000 | 3.76 | 18.880 | 15 |
| 102 | O 43 | 0.0000 0.0001 0.0200 | 2.08 | 10.664 | 15 |
| 103 | O 45 | −0.0100 0.0173 −0.0000 | 9.18 | 46.032 | 16 |
| 104 | O 45 | 0.0200 −0.0000 −0.0000 | 4.30 | 23.390 | 14 |
| 105 | O 45 | 0.0000 0.0001 0.0200 | 2.15 | 10.163 | 17 |
| 106 | O 47 | −0.0100 0.0173 −0.0000 | 4.53 | 23.650 | 16 |
| 107 | O 47 | 0.0200 −0.0000 −0.0000 | 8.47 | 42.305 | 14 |
| 108 | O 47 | 0.0000 0.0001 0.0200 | 2.13 | 10.231 | 16 |
| 109 | O 49 | −0.0100 0.0173 −0.0000 | 4.92 | 22.352 | 14 |
| 110 | O 49 | 0.0200 −0.0000 −0.0000 | 6.75 | 36.941 | 14 |
| 111 | O 49 | 0.0000 0.0001 0.0200 | 2.31 | 10.277 | 14 |
| 112 | O 51 | −0.0100 0.0173 −0.0000 | 3.88 | 19.584 | 13 |
| 113 | O 51 | 0.0200 −0.0000 −0.0000 | 5.07 | 24.491 | 13 |
| 114 | O 51 | 0.0000 0.0001 0.0200 | 1.91 | 10.167 | 15 |
| 115 | Mg 65 | −0.0100 0.0173 −0.0000 | 2.80 | 14.095 | 15 |
| 116 | Mg 65 | 0.0200 −0.0000 −0.0000 | 2.80 | 14.089 | 15 |
| 117 | Mg 65 | 0.0000 0.0001 0.0200 | 1.99 | 9.751 | 16 |
| 118 | Mg 67 | −0.0100 0.0173 −0.0000 | 2.18 | 10.829 | 12 |
| 119 | Mg 67 | 0.0200 −0.0000 −0.0000 | 2.12 | 10.644 | 15 |
| 120 | Mg 67 | 0.0000 0.0001 0.0200 | 2.21 | 11.678 | 13 |
| 121 | Mg 69 | −0.0100 0.0173 −0.0000 | 2.89 | 14.394 | 12 |
| 122 | Mg 69 | 0.0200 −0.0000 −0.0000 | 2.80 | 14.020 | 15 |
| 123 | Mg 69 | 0.0000 0.0001 0.0200 | 1.55 | 8.534 | 13 |
| 124 | Ga 77 | −0.0100 0.0173 −0.0000 | 3.38 | 14.547 | 15 |
| 125 | Ga 77 | 0.0200 −0.0000 −0.0000 | 2.92 | 17.586 | 15 |
| 126 | Ga 77 | 0.0000 0.0001 0.0200 | 3.69 | 18.517 | 16 |
| 127 | Ga 79 | −0.0100 0.0173 −0.0000 | 2.73 | 14.449 | 12 |
| 128 | Ga 79 | 0.0200 −0.0000 −0.0000 | 2.90 | 15.330 | 17 |
| 129 | Ga 79 | 0.0000 0.0001 0.0200 | 3.61 | 16.742 | 14 |
| 130 | Ga 83 | −0.0100 0.0173 −0.0000 | 3.38 | 17.707 | 15 |
| 131 | Ga 83 | 0.0200 −0.0000 −0.0000 | 3.23 | 16.910 | 14 |
| 132 | Ga 83 | 0.0000 0.0001 0.0200 | 3.52 | 16.342 | 14 |

## The run that the report quotes

```
DAV:  10    -0.752397345175E+03    0.15197E-03   -0.64606E-04  1176   0.994E-02    0.404E-02
DAV:  11    -0.752397437689E+03   -0.92514E-04   -0.60406E-05   944   0.648E-02    0.156E-02
DAV:  12    -0.752397448728E+03   -0.11039E-04   -0.19026E-05   624   0.180E-02    0.561E-03
DAV:  13    -0.752397455266E+03   -0.65381E-05   -0.39459E-06   576   0.186E-02    0.266E-03
DAV:  14    -0.752397446338E+03    0.89278E-05   -0.96173E-07   536   0.683E-03    0.355E-03
DAV:  15    -0.752397458328E+03   -0.11990E-04   -0.83261E-07   536   0.762E-03    0.164E-03
DAV:  16    -0.752397455998E+03    0.23302E-05   -0.33698E-07   536   0.308E-03
   1 F= -.75239746E+03 E0= -.75239746E+03  d E =-.608666E-19
```

```
  FREE ENERGIE OF THE ION-ELECTRON SYSTEM (eV)
  ---------------------------------------------------
  free  energy   TOTEN  =      -752.39745600 eV

  energy  without entropy=     -752.39745600  energy(sigma->0) =     -752.39745600
 POSITION                                       TOTAL-FORCE (eV/Angst)
 -----------------------------------------------------------------------------------
     -2.30244     -2.72003     -8.58761        -0.000865     -0.029416      0.013755
     -6.97026     -2.71927     -8.58753         0.012374     -0.005352     -0.006156
     -4.60776     -1.34446     -1.13830        -1.045446     -0.079600     -0.017176
      0.04006     -1.34521     -1.13838         0.020932     -0.011840      0.002139
     -2.33723     -0.02326     -6.18563         0.000090      0.006566     -0.002399
     -7.00505     -0.02250     -6.18555         0.000355      0.003742     -0.003092
     -2.34367     -8.09731     -3.57316         0.012736     -0.010520      0.009770
      2.32416     -8.09807     -3.57324         0.002102      0.010779     -0.013509
     -0.05313     -6.77611     -8.62050        -0.011681      0.017778     -0.009687
     -4.72095     -6.77535     -8.62041         0.011216      0.010423     -0.001050
     -2.37846     -5.40054     -1.17118         0.010716      0.006374     -0.000859
      2.28937     -5.40130     -1.17127         0.014205      0.021503      0.001977
     -4.66974     -4.06414     -6.17496        -0.006552     -0.004438     -0.002831
     -0.00192     -4.06490     -6.17504        -0.001255     -0.007727     -0.002749
     -0.01116     -4.05642     -3.58384         0.006757      0.004511      0.003148
     -4.67898     -4.05566     -3.58375        -0.006802      0.002902      0.010290
     -0.61106     -2.54440     -1.13556        -0.012353     -0.012160     -0.004539
     -5.27888     -2.54364     -1.13547         0.216540      0.147844      0.013535
     -2.89584     -6.86453     -6.05957        -0.001494      0.006123      0.009128
      1.77198     -6.86529     -6.05965        -0.000385      0.003761      0.010180
     -3.97360     -7.95621     -8.54147         0.003336     -0.038418      0.001510
      0.69422     -7.95697     -8.54155         0.030137     -0.053357     -0.012695
     -3.73110     -7.94609     -3.62319        -0.026843      0.011692     -0.000289
      0.93673     -7.94685     -3.62327        -0.002597      0.000008      0.004133
     -3.26032     -1.27877     -1.11776         0.560623      0.022336      0.014794
     -7.92814     -1.27801     -1.11768        -0.012994      0.009385      0.014911
     -3.15582     -1.15243     -6.13055        -0.014219     -0.009046      0.002994
     -7.82364     -1.15167     -6.13047        -0.019130     -0.009052      0.002784
     -1.42057     -6.84180     -8.64103        -0.006334     -0.003483     -0.005460
      3.24725     -6.84256     -8.64112        -0.016610     -0.012858     -0.016351
     -1.52507     -6.96813     -3.62824         0.012962      0.014235     -0.013796
      3.14275     -6.96889     -3.62832         0.012907      0.003459     -0.002474
     -0.70729     -0.16435     -1.21733        -0.033283      0.035213      0.005564
     -5.37511     -0.16359     -1.21724         0.191127     -0.082161     -0.006249
     -0.94980     -0.17448     -6.13561         0.015243     -0.011748      0.000604
     -5.61762     -0.17372     -6.13552         0.021455     -0.009588     -0.000209
     -1.65320     -1.49347     -8.54251         0.012379      0.034710     -0.025902
     -6.32102     -1.49271     -8.54242         0.023369      0.024233      0.006244
     -1.78505     -1.25604     -3.69923        -0.005639     -0.007882      0.003622
     -6.45287     -1.25528     -3.69914        -0.004450     -0.003884     -0.021673
     -3.02769     -6.62710     -1.21629        -0.031412     -0.024083      0.006185
      1.64013     -6.62786     -1.21637        -0.019357     -0.050094      0.014118
     -0.57341     -2.77954     -6.15019        -0.001571      0.027477      0.000501
     -5.24123     -2.77878     -6.15011         0.004571      0.023135      0.001551
     -1.59644     -3.87779     -8.62228         0.018786      0.009656     -0.006470
     -6.26426     -3.87703     -8.62220         0.015176     -0.003587      0.002742
     -1.37486     -3.91935     -3.68092        -0.009917      0.011050     -0.004081
     -6.04268     -3.91859     -3.68083        -0.005764      0.003846     -0.010834
     -0.99334     -5.37564     -1.22966         0.038766      0.010394     -0.009326
     -5.66116     -5.37488     -1.22957         0.035556     -0.017128     -0.016536
     -0.81680     -5.17002     -6.08478        -0.008666     -0.000053      0.005615
     -5.48462     -5.16926     -6.08470        -0.008947     -0.003593      0.006131
     -3.68755     -2.74493     -8.52914        -0.025849      0.015172      0.007775
      0.98027     -2.74569     -8.52922        -0.051379      0.003290      0.012910
     -3.86409     -2.95055     -3.67401         0.020702      0.011103     -0.004074
      0.80373     -2.95131     -3.67410         0.004828      0.000611     -0.006472
     -3.08445     -4.24278     -1.13651        -0.012851      0.006092      0.004679
      1.58337     -4.24354     -1.13660        -0.025054     -0.008470      0.006932
     -3.30603     -4.20121     -6.07788         0.008653     -0.006347      0.003987
      1.36179     -4.20197     -6.07796         0.005767     -0.007904      0.004992
     -4.06983     -5.57617     -8.62324        -0.004619      0.015898      0.003129
      0.59799     -5.57693     -8.62332        -0.002074      0.012777      0.003740
     -4.10748     -5.34102     -3.60860        -0.000934     -0.022538     -0.002887
      0.56034     -5.34178     -3.60869        -0.000036     -0.025520     -0.001899
     -2.33685     -2.72514     -5.14690        -0.000372     -0.003012     -0.003960
     -7.00467     -2.72438     -5.14682         0.002156      0.003291      0.000685
     -2.32351     -2.70768     -2.21954         0.026093     -0.042419     -0.020442
     -6.99133     -2.70692     -2.21945         0.029745      0.018054      0.021113
     -4.66817     -1.37266     -4.57235        -0.009727      0.000199      0.008856
     -0.00035     -1.37342     -4.57243         0.008002      0.000767      0.007119
     -0.01272     -6.74791     -5.18644        -0.005746      0.000137     -0.006454
     -4.68054     -6.74715     -5.18636         0.002349      0.000195     -0.007350
     -2.34404     -5.39542     -4.61189         0.000276     -0.004813      0.003455
      2.32378     -5.39618     -4.61197         0.000243      0.002867      0.002359
     -2.35738     -5.41289     -7.53926         0.000634     -0.003297     -0.006463
      2.31044     -5.41365     -7.53934         0.001317      0.005727     -0.007460
     -4.65848     -1.38329     -7.52842         0.010754     -0.005076     -0.003838
      0.00934     -1.38405     -7.52851         0.043665     -0.001747     -0.002016
     -7.00173      0.00114      0.00013         0.043768     -0.022912     -0.024237
     -2.33391      0.00038      0.00004         0.052282      0.068026      0.049952
     -0.02241     -6.73728     -2.23037        -0.067059     -0.017151      0.024988
     -4.69024     -6.73652     -2.23029        -0.021961      0.010626      0.004389
     -4.67238     -4.04320      0.00091        -0.027702      0.020409     -0.023542
     -0.00456     -4.04397      0.00083         0.004277     -0.006103     -0.001499
 -----------------------------------------------------------------------------------
    total drift:                                0.000500     -0.000076     -0.000040
```

## Frequencies at the wave vectors that the supercell holds, in THz

(0.500, 0.500, 0.000): 4.31 4.38 4.64 4.73 4.91 5.19 5.28 5.37 5.38 5.50 5.88 6.10 6.27 6.52 6.67 6.94 7.00 7.01 7.07 7.09 7.34 7.50 7.60 7.73 7.81 8.00 8.15 8.29 8.32 8.52 8.56 8.63 9.01 9.02 9.16 9.29 9.36 9.43 9.57 9.58 10.05 10.08 10.26 10.27 10.42 10.52 10.62 10.88 11.03 11.07 11.14 11.19 11.57 11.68 11.78 11.95 12.27 12.33 12.43 12.51 12.65 12.68 13.00 13.02 13.13 13.24 13.35 13.62 13.73 13.78 13.93 13.98 14.04 14.18 14.23 14.39 14.77 14.91 18.67 18.76 18.87 19.10 19.18 19.25 19.35 19.38 20.16 20.28 20.42 20.45 20.54 20.57 20.63 20.86 21.26 21.46 21.91 21.98 22.18 22.38 23.66 23.78 27.40 27.48 27.74 27.80 28.24 28.25 28.26 28.33 34.89 35.55 35.90 36.71 36.79 36.85 37.06 37.65 37.73 38.46 39.56 39.67 39.72 40.60 41.09 41.15

Further known sources of error: the mesh of k-points or wave vectors.
